# A search for the whole electrode reaction for S1: GdTlSnS4

Its self-consistent runs, the preliminary ones and those for corrections included. Energies and band edges depend on the cutoff and k-points, and different programs and functionals share no zero
| Program | Functional | Cutoff (eV) | Cell | Å³/atom | k-points | Energy (eV) | Pressure (GPa) | Largest force (eV/Å) |
| --- | --- | --- | --- | --- | --- | --- | --- | --- |
| VASP | r2scan+rvv10 (spin) | 500 | Sn1S2 | 24.405 | 12 | −41.48978 |  | 0.0023 |
| VASP | r2scan+rvv10 | 600 | Sn1S2 | 23.222 | 12 | −41.50571 | −0.036 | 0.0010 |
| VASP | r2scan+rvv10 | 600 | Sn1S2 | 23.222 | 40 | −41.52366 | −0.042 | 0.0206 |
| VASP | r2scan+rvv10 (spin) | 500 | Gd1Tl1S2 | 26.816 | 8 | −115.31315 |  | 0.0099 |
| VASP | r2scan+rvv10 (spin) | 600 | Gd1Tl1S2 | 26.364 | 8 | −115.31267 | 0.009 | 0.0003 |
| VASP | r2scan+rvv10 (spin) | 500 | Gd2Tl2S4 | 26.364 | 13 | −230.63573 |  | 0.0075 |
| VASP | r2scan+rvv10 (spin) | 500 | Gd1Tl1S2 | 26.364 | 10 | −115.31484 |  | 0.0019 |
| VASP | r2scan+rvv10 (spin) | 500 | Gd1Tl1S2 | 26.364 | 8 | −115.31919 |  | 0.0108 |
| VASP | r2scan+rvv10 (spin) | 500 | Gd2Tl2S4 | 26.364 | 5 | −230.63756 |  | 0.0075 |
| VASP | r2scan+rvv10 (spin) | 500 | Gd1Tl1S2 | 26.364 | 10 | −115.31837 |  | 0.0066 |
| VASP | r2scan+rvv10 (spin) | 500 | Gd2Tl2S4 | 26.364 | 21 | −230.63597 |  | 0.0062 |
| VASP | r2scan+rvv10 (spin) | 500 | Gd1Tl1S2 | 26.364 | 20 | −115.31458 |  | 0.0015 |
| VASP | r2scan+rvv10 (spin) | 600 | Gd1Tl1S2 | 26.364 | 32 | −115.33182 | −0.057 | 0.0052 |
| VASP | r2scan+rvv10 (spin) | 500 | Li2S1 | 15.193 | 10 | −20.48585 |  | 0.0000 |
| VASP | r2scan+rvv10 | 600 | Li2S1 | 15.218 | 8 | −20.48852 | 0.004 | 0.0000 |
| VASP | r2scan+rvv10 | 600 | Li2S1 | 15.218 | 22 | −20.49586 | −0.152 | 0.0000 |
| VASP | r2scan+rvv10 (spin) | 500 | Li26Tl6 | 18.381 | 3 | −428.03733 |  | 0.1076 |
| VASP | r2scan+rvv10 | 600 | Li26Tl6 | 18.016 | 3 | −428.42109 | 0.024 | 0.0071 |
| VASP | r2scan+rvv10 | 600 | Li26Tl6 | 18.016 | 10 | −428.09430 | −0.121 | 0.0305 |
| VASP | r2scan+rvv10 (spin) | 500 | Li3Gd3Sn3 | 24.372 | 9 | −212.36161 |  | 0.0794 |
| VASP | r2scan+rvv10 (spin) | 600 | Li3Gd3Sn3 | 24.120 | 9 | −212.44047 | −0.043 | 0.0020 |
| VASP | r2scan+rvv10 (spin) | 500 | Li3Gd3Sn3 | 24.120 | 36 | −212.42624 |  | 0.0659 |
| VASP | r2scan+rvv10 (spin) | 500 | Li3Gd3Sn3 | 24.120 | 20 | −212.38799 |  | 0.0377 |
| VASP | r2scan+rvv10 (spin) | 500 | Li6Gd6Sn6 | 24.120 | 15 | −424.87298 |  | 0.0340 |
| VASP | r2scan+rvv10 (spin) | 500 | Li3Gd3Sn3 | 24.120 | 25 | −212.38738 |  | 0.0359 |
| VASP | r2scan+rvv10 (spin) | 500 | Li6Gd6Sn6 | 24.120 | 34 | −424.82212 |  | 0.0441 |
| VASP | r2scan+rvv10 (spin) | 500 | Li3Gd3Sn3 | 24.120 | 35 | −212.38864 |  | 0.0373 |
| VASP | r2scan+rvv10 (spin) | 600 | Li6Gd6Sn6 | 24.120 | 21 | −424.97272 | −0.092 | 0.0143 |
| VASP | r2scan+rvv10 (spin) | 500 | Li3Tl1 | 18.099 | 8 | −65.79491 |  | 0.0000 |
| VASP | r2scan+rvv10 (spin) | 600 | Li3Tl1 | 18.146 | 10 | −65.77781 | −0.000 | 0.0000 |
| VASP | r2scan+rvv10 (spin) | 600 | Li3Tl1 | 18.147 | 10 | −65.77781 | −0.007 | 0.0000 |
| VASP | r2scan+rvv10 | 600 | Li3Tl1 | 18.146 | 72 | −65.81104 | −0.150 | 0.0000 |
